# A search for the first reaction for S1: Ba5Mg4Br18

Its self-consistent runs, the preliminary ones and those for corrections included. Energies and band edges depend on the cutoff and k-points, and different programs and functionals share no zero
| Program | Functional | Cutoff (eV) | Cell | Å³/atom | k-points | Energy (eV) | Pressure (GPa) | Largest force (eV/Å) |
| --- | --- | --- | --- | --- | --- | --- | --- | --- |
| VASP | r2scan+rvv10 (spin) | 500 | Ba4Br8 | 34.482 | 6 | −244.60674 |  | 0.0300 |
| VASP | r2scan+rvv10 | 600 | Ba4Br8 | 33.643 | 6 | −244.63729 | 0.013 | 0.0059 |
| VASP | r2scan+rvv10 | 600 | Ba4Br8 | 33.643 | 16 | −244.64337 | 0.022 | 0.0074 |
| VASP | r2scan+rvv10 (spin) | 500 | Mg1Br2 | 27.920 | 12 | −35.28991 |  | 0.0003 |
| VASP | r2scan+rvv10 | 600 | Mg1Br2 | 26.528 | 9 | −35.29247 | −0.004 | 0.0008 |
| VASP | r2scan+rvv10 | 600 | Mg1Br2 | 26.528 | 38 | −35.30372 | −0.064 | 0.0058 |
| VASP | r2scan+rvv10 (spin) | 500 | Ba4Mg2Br12 | 33.030 | 6 | −315.06217 |  | 0.0301 |
| VASP | r2scan+rvv10 | 600 | Ba4Mg2Br12 | 31.975 | 5 | −315.12003 | 0.022 | 0.0057 |
| VASP | r2scan+rvv10 | 600 | Ba4Mg2Br12 | 31.975 | 14 | −315.12124 | 0.033 | 0.0058 |
| VASP | r2scan+rvv10 | 600 | O1H2 | 650.000 | 1 | −15.06426 | −0.002 | 0.0012 |
| VASP | r2scan+rvv10 | 600 | O1H2 | 650.000 | 1 | −15.06427 | −0.002 | 0.0012 |
| VASP | r2scan+rvv10 (spin) | 500 | H24O12 | 7.553 | 6 | −189.25167 |  | 0.1471 |
| VASP | r2scan+rvv10 | 600 | H24O12 | 7.623 | 6 | −189.36414 | 0.038 | 0.0126 |
| VASP | r2scan+rvv10 | 600 | H24O12 | 7.623 | 16 | −189.36346 | −0.243 | 0.0133 |
| VASP | r2scan+rvv10 (spin) | 500 | H24O12 | 7.799 | 6 | −189.14530 |  | 0.1302 |
| VASP | r2scan+rvv10 | 600 | H24O12 | 7.701 | 6 | −189.29033 | 0.054 | 0.0072 |
| VASP | r2scan+rvv10 | 600 | H24O12 | 7.701 | 18 | −189.29000 | −0.189 | 0.0077 |
| VASP | r2scan+rvv10 (spin) | 500 | H8O4 | 6.227 | 12 | −63.04217 |  | 0.1829 |
| VASP | r2scan+rvv10 | 600 | H8O4 | 6.065 | 12 | −63.09342 | 0.128 | 0.0228 |
| VASP | r2scan+rvv10 | 600 | H8O4 | 6.065 | 40 | −63.09322 | −0.156 | 0.0229 |
| VASP | r2scan+rvv10 (spin) | 500 | Mg4H8Br8O4 | 18.161 | 8 | −205.39303 |  | 0.1464 |
| VASP | r2scan+rvv10 | 600 | Mg4H8Br8O4 | 17.238 | 6 | −205.51723 | −0.058 | 0.0272 |
| VASP | r2scan+rvv10 | 600 | Mg4H8Br8O4 | 17.238 | 18 | −205.53506 | −0.113 | 0.0260 |
| VASP | r2scan+rvv10 (spin) | 500 | Br2H4Mg1O2 | 15.227 | 14 | −67.33026 |  | 0.2196 |
| VASP | r2scan+rvv10 | 600 | Br2H4Mg1O2 | 13.956 | 11 | −67.40185 | 0.045 | 0.0110 |
| VASP | r2scan+rvv10 | 600 | Br2H4Mg1O2 | 13.971 | 11 | −67.40186 | −0.037 | 0.0077 |
| VASP | r2scan+rvv10 | 600 | Br2H4Mg1O2 | 13.971 | 51 | −67.40542 | −0.092 | 0.0075 |
